# Phonons of MnSe2 in DFT: TiMn2Se4O2

Calculated with VASP (r²SCAN+rVV10) and phonopy.

## The displacements

| Run | Atom | Displacement (Å) | Energy above the undisplaced cell (meV) | Restoring force over displacement (eV/Å²) | Electronic steps |
| --- | --- | --- | --- | --- | --- |
| 1 | Mn 1 | −0.0069 −0.0119 −0.0145 | 1.93 | 10.294 | 23 |
| 2 | Se 19 | −0.0069 −0.0119 −0.0145 | 1.10 | 6.529 | 24 |
| 3 | Se 19 | 0.0069 0.0119 0.0145 | 1.30 | 6.886 | 23 |
| 4 | Mn 1 | 0.0069 0.0119 0.0145 | 1.93 | 10.296 | 23 |

## The run that the report quotes

```
DAV:  17    -0.835913671516E+03   -0.12078E-03   -0.82537E-05 30056   0.675E-02    0.279E-02
DAV:  18    -0.835913709555E+03   -0.38039E-04   -0.44343E-05 26200   0.596E-02    0.874E-03
DAV:  19    -0.835913753813E+03   -0.44258E-04   -0.77230E-06 15632   0.240E-02    0.511E-03
DAV:  20    -0.835913799565E+03   -0.45752E-04   -0.38060E-06 13160   0.198E-02    0.204E-03
DAV:  21    -0.835913803108E+03   -0.35428E-05   -0.22745E-06 11552   0.149E-02    0.154E-03
DAV:  22    -0.835913799692E+03    0.34160E-05   -0.13717E-06 10904   0.134E-02    0.113E-03
DAV:  23    -0.835913799663E+03    0.28398E-07   -0.11038E-06 10544   0.107E-02
   1 F= -.83591380E+03 E0= -.83587324E+03  d E =-.811186E-01  mag=    54.5328
```

```
  FREE ENERGIE OF THE ION-ELECTRON SYSTEM (eV)
  ---------------------------------------------------
  free  energy   TOTEN  =      -835.91379966 eV

  energy  without entropy=     -835.83268111  energy(sigma->0) =     -835.87324039
 POSITION                                       TOTAL-FORCE (eV/Angst)
 -----------------------------------------------------------------------------------
     -0.00688     -0.01191     -0.01452         0.070287      0.121241      0.150842
     -7.15652      0.00000      0.00000        -0.007167     -0.002018      0.001110
     -3.57826      0.00000      0.00000        -0.007252     -0.001976      0.001249
     -7.15652     -6.19773      0.00000         0.013636     -0.000287      0.012460
     -3.57826     -6.19773      0.00000        -0.013064     -0.008908      0.006768
    -10.73478     -6.19773      0.00000         0.000331      0.000525     -0.000252
     -8.94565     -3.09887      0.00000         0.013859     -0.000670      0.012502
     -5.36739     -3.09887      0.00000         0.000303      0.000516     -0.000219
     -1.78913     -3.09887      0.00000        -0.013355     -0.009274      0.006912
      0.00000      0.00000     -5.66824        -0.000100     -0.000137     -0.000467
     -7.15652      0.00000     -5.66824        -0.000005      0.000231      0.000496
     -3.57826      0.00000     -5.66824        -0.000034      0.000256      0.000486
     -7.15652     -6.19773     -5.66824        -0.000255     -0.000117     -0.000018
     -3.57826     -6.19773     -5.66824         0.000204     -0.000090      0.000258
    -10.73478     -6.19773     -5.66824        -0.000047     -0.000139     -0.000523
     -8.94565     -3.09887     -5.66824        -0.000245     -0.000220      0.000070
     -5.36739     -3.09887     -5.66824        -0.000080     -0.000169     -0.000450
     -1.78913     -3.09887     -5.66824         0.000171     -0.000217      0.000206
    -14.31304     -8.26364     -7.05355        -0.000420      0.000107     -0.012308
    -10.73478     -8.26364     -7.05355        -0.000067      0.000330     -0.011297
     -7.15652     -8.26364     -7.05355         0.000553      0.000411     -0.012088
     -5.36739     -5.16478     -7.05355        -0.000022     -0.000656     -0.013390
    -12.52391     -5.16478     -7.05355         0.000049     -0.000137     -0.011999
     -8.94565     -5.16478     -7.05355         0.000138     -0.000002     -0.012716
     -7.15652     -2.06591     -7.05355        -0.000277      0.000181     -0.012888
     -3.57826     -2.06591     -7.05355         0.000019     -0.000013     -0.012385
    -10.73478     -2.06591     -7.05355         0.000283      0.000244     -0.011850
    -14.31304     -8.26364     -1.38531        -0.001079     -0.004909     -0.019451
    -10.73478     -8.26364     -1.38531         0.001403      0.000047     -0.012816
     -7.15652     -8.26364     -1.38531        -0.024605      0.005676     -0.041864
     -5.36739     -5.16478     -1.38531        -0.000055     -0.000553     -0.011559
    -12.52391     -5.16478     -1.38531         0.002225      0.001833     -0.014136
     -8.94565     -5.16478     -1.38531        -0.002341      0.000193     -0.015377
     -7.15652     -2.06591     -1.38531         0.000274     -0.000284     -0.012150
     -3.57826     -2.06591     -1.38531        -0.001162     -0.000702     -0.012676
    -10.73478     -2.06591     -1.38531        -0.003638     -0.053427     -0.065706
     -5.36739     -7.23068     -9.95118        -0.003816     -0.048120     -0.037636
    -12.52391     -7.23068     -9.95118        -0.001135     -0.000731      0.011740
     -8.94565     -7.23068     -9.95118         0.000280     -0.000376      0.012211
     -7.15652     -4.13182     -9.95118        -0.002372      0.000188      0.009016
     -3.57826     -4.13182     -9.95118         0.002142      0.001867      0.010292
    -10.73478     -4.13182     -9.95118        -0.000096     -0.000565      0.012761
     -8.94565     -1.03295     -9.95118        -0.024138      0.005282     -0.017211
     -5.36739     -1.03295     -9.95118         0.001356      0.000000      0.011528
     -1.78913     -1.03295     -9.95118        -0.000538     -0.004509      0.004406
     -5.36739     -7.23068     -4.28294         0.000227      0.000218      0.012430
    -12.52391     -7.23068     -4.28294        -0.000074     -0.000054      0.012041
     -8.94565     -7.23068     -4.28294        -0.000257      0.000128      0.011489
     -7.15652     -4.13182     -4.28294         0.000077     -0.000061      0.011557
     -3.57826     -4.13182     -4.28294         0.000003     -0.000189      0.012316
    -10.73478     -4.13182     -4.28294        -0.000053     -0.000620      0.010978
     -8.94565     -1.03295     -4.28294         0.000485      0.000336      0.012243
     -5.36739     -1.03295     -4.28294        -0.000115      0.000271      0.013049
     -1.78913     -1.03295     -4.28294        -0.000437      0.000048      0.012016
 -----------------------------------------------------------------------------------
    total drift:                                0.001270      0.001161      0.005272
```

## Frequencies at the wave vectors that the supercell holds, in THz

(0.000, 0.000, 0.500): 0.77 0.77 1.41 4.24 4.24 5.25 7.08 7.08 8.81

(−0.333, 0.000, 0.500): 2.08 2.42 3.32 4.21 4.78 4.95 6.66 7.28 8.41

(0.333, 0.000, 0.000): 2.24 2.50 3.63 4.27 4.80 4.93 6.67 7.28 8.39

(−0.333, −0.333, 0.000): 3.08 3.56 3.56 4.35 4.35 4.54 6.93 7.61 7.61

(−0.333, −0.333, 0.500): 3.17 3.95 3.95 4.51 4.51 4.72 7.02 7.68 7.68
